# HSE06 under pressure for S24: Zn4HI7

Its self-consistent runs, the preliminary ones and those for corrections included. Energies and band edges depend on the cutoff and k-points, and different programs and functionals share no zero. A gap that is reported also takes in k-points off these meshes
| Program | Functional | Cutoff (eV) | Cell | Å³/atom | k-points | Energy (eV) | Band edges on its mesh (eV) | Pressure (GPa) | Largest force (eV/Å) |
| --- | --- | --- | --- | --- | --- | --- | --- | --- | --- |
| Our DFT code | r2scan+rvv10 | 500 | Zn8H2I14 | 35.831 | 18 | −132004.97064 | 3.2018 6.6999 | −0.100 | 0.0007 |
| Our DFT code | r2scan+rvv10 | 500 | Zn8H2I14 | 36.191 | 18 | −132004.95963 | 3.0911 6.5708 | −0.224 | 0.0009 |
| Our DFT code | r2scan+rvv10 | 500 | Zn8H2I14 | 36.191 | 18 | −132004.96487 | 3.0872 6.5857 | −0.181 | 0.0006 |
| Our DFT code | r2scan+rvv10 | 500 | Zn8H2I14 | 36.191 | 18 | −132004.95552 | 3.0699 6.5634 | −0.251 | 0.0017 |
| Our DFT code | r2scan+rvv10 | 500 | Zn8H2I14 | 35.831 | 18 | −132004.96669 | 3.1950 6.6885 | −0.094 | 0.0009 |
| Our DFT code | r2scan+rvv10 | 500 | Zn8H2I14 | 35.121 | 18 | −132004.96663 | 3.4390 6.9485 | 0.113 | 0.0016 |
| Our DFT code | r2scan+rvv10 | 500 | Zn8H2I14 | 36.554 | 18 | −132004.95308 | 2.9695 6.4611 | −0.283 | 0.0016 |
| Our DFT code | r2scan+rvv10 | 500 | Zn8H2I14 | 35.121 | 18 | −132004.96673 | 3.4399 6.9491 | 0.115 | 0.0016 |
| Our DFT code | r2scan+rvv10 | 500 | Zn8H2I14 | 36.554 | 18 | −132004.95300 | 2.9686 6.4604 | −0.284 | 0.0016 |
| Our DFT code | hse06 | 500 | Zn8H2I14 | 35.831 | 3 | −131843.79635 | 2.8414 6.9461 |  |  |
| Our DFT code | r2scan+rvv10 | 500 | Zn8H2I14 | 35.121 | 7 | −132004.96495 | 3.4401 6.9492 |  |  |
| Our DFT code | r2scan+rvv10 | 500 | Zn8H2I14 | 35.831 | 7 | −132004.96897 | 3.2020 6.7000 |  |  |
| Our DFT code | r2scan+rvv10 | 500 | Zn8H2I14 | 36.554 | 7 | −132004.95134 | 2.9687 6.4605 |  |  |
| Our DFT code | hse06 | 500 | Zn8H2I14 | 35.121 | 3 | −131843.67048 | 3.0799 7.2046 |  |  |
| Our DFT code | hse06 | 500 | Zn8H2I14 | 35.831 | 3 | −131843.79456 | 2.8407 6.9567 |  |  |
| Our DFT code | hse06 | 500 | Zn8H2I14 | 36.554 | 3 | −131843.89580 | 2.6065 6.7185 |  |  |
